# Tests for magnetic moments: K3CrB2O6

The nominal charges in K3CrB2O6 are K +1, Cr +3, B +3 and O -2.

Our DFT code, spin-polarised r²SCAN+U with U in eV of Cr 3.68, polymorph S4, seeded moments: free atoms (some lines and columns)
Crystal: 24 atoms, lattice volume = 327.847 Å³
Starting moments: Σ|m| = 6 μB on 2 of 24 sites
SCF iter   1: F=-23484.448853 eV  dr2=1.77e1  M=6.000 μB ∫|m|=7.312 μB
SCF iter   2: F=-23487.716203 eV  dr2=9.12e0  M=6.000 μB ∫|m|=7.211 μB
SCF iter   7: F=-23490.812530 eV  dr2=8.54e-3  M=6.000 μB ∫|m|=6.644 μB
SCF iter  12: F=-23490.816409 eV  dr2=5.09e-6  M=6.000 μB ∫|m|=6.592 μB
SCF converged after 12 iterations
Magnetization: 6.0000 μB (86.0000 up, 80.0000 down)
Absolute magnetization: 6.6087 μB (∫|ρ↑−ρ↓|, with the PAW one-centre terms)
E sigma→0 (E₀):  -23490.816409 eV

Our DFT code, spin-polarised r²SCAN+U with U in eV of Cr 3.68, polymorph S4, seeded moments: nominal charges (some lines and columns)
Crystal: 24 atoms, lattice volume = 327.847 Å³
Starting moments: Σ|m| = 5.7 μB on 2 of 24 sites
SCF iter   1: dr2=2.09e1  M=6.000 μB ∫|m|=6.414 μB
SCF iter   2: dr2=9.52e0  M=6.000 μB ∫|m|=6.485 μB
SCF iter  13: F=-23490.806027 eV  dr2=2.34e-3  M=6.000 μB ∫|m|=6.524 μB
SCF iter  25: F=-23490.816387 eV  dr2=1.06e-5  M=6.000 μB ∫|m|=6.596 μB
SCF converged after 25 iterations
Magnetization: 6.0000 μB (86.0000 up, 80.0000 down)
Absolute magnetization: 6.6126 μB (∫|ρ↑−ρ↓|, with the PAW one-centre terms)
E sigma→0 (E₀):  -23490.816387 eV

Our DFT code, spin-polarised r²SCAN+U with U in eV of Cr 3.68, polymorph S4, seeded moments: last state (some lines and columns)
Crystal: 24 atoms, lattice volume = 327.847 Å³
Starting moments: Σ|m| = 5.89 μB on 2 of 24 sites
SCF iter   1: dr2=1.93e1  M=6.000 μB ∫|m|=6.609 μB
SCF iter   2: dr2=9.19e0  M=6.000 μB ∫|m|=6.692 μB
SCF iter   9: dr2=2.33e-4  M=6.000 μB ∫|m|=6.643 μB
SCF iter  16: F=-23490.816409 eV  dr2=2.08e-7  M=6.000 μB ∫|m|=6.593 μB
SCF converged after 16 iterations
Magnetization: 6.0000 μB (86.0000 up, 80.0000 down)
Absolute magnetization: 6.6097 μB (∫|ρ↑−ρ↓|, with the PAW one-centre terms)
E sigma→0 (E₀):  -23490.816409 eV

Our DFT code, spin-polarised r²SCAN+U with U in eV of Cr 3.66, polymorph S5, seeded moments: free atoms (some lines and columns)
Crystal: 48 atoms, lattice volume = 648.925 Å³
Starting moments: Σ|m| = 12 μB on 4 of 48 sites
SCF iter   1: F=-46968.838688 eV  dr2=3.47e1  M=12.000 μB ∫|m|=14.577 μB
SCF iter   2: F=-46975.349752 eV  dr2=1.79e1  M=12.000 μB ∫|m|=14.382 μB
SCF iter   7: F=-46981.471732 eV  dr2=1.53e-2  M=12.000 μB ∫|m|=13.273 μB
SCF iter  12: F=-46981.479477 eV  dr2=9.20e-6  M=12.000 μB ∫|m|=13.171 μB
SCF converged after 12 iterations
Magnetization: 12.0000 μB (172.0000 up, 160.0000 down)
Absolute magnetization: 13.2045 μB (∫|ρ↑−ρ↓|, with the PAW one-centre terms)
E sigma→0 (E₀):  -46981.479477 eV

Our DFT code, spin-polarised r²SCAN+U with U in eV of Cr 3.66, polymorph S5, seeded moments: nominal charges (some lines and columns)
Crystal: 48 atoms, lattice volume = 648.925 Å³
Starting moments: Σ|m| = 11.4 μB on 4 of 48 sites
SCF iter   1: dr2=4.13e1  M=12.000 μB ∫|m|=12.814 μB
SCF iter   2: dr2=1.88e1  M=12.000 μB ∫|m|=12.953 μB
SCF iter  10: F=-46981.333020 eV  dr2=7.67e-4  M=12.000 μB ∫|m|=12.838 μB
SCF iter  18: F=-46981.479457 eV  dr2=3.03e-6  M=12.000 μB ∫|m|=13.173 μB
SCF converged after 18 iterations
Magnetization: 12.0000 μB (172.0000 up, 160.0000 down)
Absolute magnetization: 13.2062 μB (∫|ρ↑−ρ↓|, with the PAW one-centre terms)
E sigma→0 (E₀):  -46981.479457 eV

Our DFT code, spin-polarised r²SCAN+U with U in eV of Cr 3.66, polymorph S5, seeded moments: last state (some lines and columns)
Crystal: 48 atoms, lattice volume = 648.925 Å³
Starting moments: Σ|m| = 11.78 μB on 4 of 48 sites
SCF iter   1: dr2=3.82e1  M=12.000 μB ∫|m|=13.194 μB
SCF iter   2: dr2=1.81e1  M=12.000 μB ∫|m|=13.359 μB
SCF iter  10: F=-46981.478253 eV  dr2=2.13e-5  M=12.000 μB ∫|m|=13.256 μB
SCF iter  18: F=-46981.479478 eV  dr2=1.23e-7  M=12.000 μB ∫|m|=13.171 μB
SCF converged after 18 iterations
Magnetization: 12.0000 μB (172.0000 up, 160.0000 down)
Absolute magnetization: 13.2041 μB (∫|ρ↑−ρ↓|, with the PAW one-centre terms)
E sigma→0 (E₀):  -46981.479478 eV

Our DFT code, spin-polarised r²SCAN+U with U in eV of Cr 3.74, polymorph S9, seeded moments: free atoms (some lines and columns)
Crystal: 48 atoms, lattice volume = 693.122 Å³
Starting moments: Σ|m| = 12 μB on 4 of 48 sites
SCF iter   1: F=-46968.818677 eV  dr2=3.18e1  M=12.000 μB ∫|m|=14.381 μB
SCF iter   2: F=-46975.744221 eV  dr2=1.56e1  M=12.000 μB ∫|m|=14.225 μB
SCF iter   7: F=-46981.194734 eV  dr2=1.12e-2  M=12.000 μB ∫|m|=13.186 μB
SCF iter  12: F=-46981.201131 eV  dr2=1.15e-5  M=12.000 μB ∫|m|=13.074 μB
SCF converged after 12 iterations
Magnetization: 12.0000 μB (172.0000 up, 160.0000 down)
Absolute magnetization: 13.1176 μB (∫|ρ↑−ρ↓|, with the PAW one-centre terms)
E sigma→0 (E₀):  -46981.201131 eV

Our DFT code, spin-polarised r²SCAN+U with U in eV of Cr 3.74, polymorph S9, seeded moments: nominal charges (some lines and columns)
Crystal: 48 atoms, lattice volume = 693.122 Å³
Starting moments: Σ|m| = 11.4 μB on 4 of 48 sites
SCF iter   1: dr2=3.86e1  M=12.000 μB ∫|m|=12.698 μB
SCF iter   2: dr2=1.67e1  M=12.000 μB ∫|m|=12.829 μB
SCF iter  10: F=-46981.057896 eV  dr2=6.21e-4  M=12.000 μB ∫|m|=12.746 μB
SCF iter  19: F=-46981.201136 eV  dr2=3.93e-6  M=12.000 μB ∫|m|=13.077 μB
SCF converged after 19 iterations
Magnetization: 12.0000 μB (172.0000 up, 160.0000 down)
Absolute magnetization: 13.1199 μB (∫|ρ↑−ρ↓|, with the PAW one-centre terms)
E sigma→0 (E₀):  -46981.201136 eV

Our DFT code, spin-polarised r²SCAN+U with U in eV of Cr 3.74, polymorph S9, seeded moments: last state (some lines and columns)
Crystal: 48 atoms, lattice volume = 693.122 Å³
Starting moments: Σ|m| = 11.72 μB on 4 of 48 sites
SCF iter   1: dr2=3.54e1  M=12.000 μB ∫|m|=13.049 μB
SCF iter   2: dr2=1.59e1  M=12.000 μB ∫|m|=13.214 μB
SCF iter  10: F=-46981.200179 eV  dr2=7.09e-5  M=12.000 μB ∫|m|=13.147 μB
SCF iter  19: F=-46981.201144 eV  dr2=1.22e-7  M=12.000 μB ∫|m|=13.071 μB
SCF converged after 19 iterations
Magnetization: 12.0000 μB (172.0000 up, 160.0000 down)
Absolute magnetization: 13.1141 μB (∫|ρ↑−ρ↓|, with the PAW one-centre terms)
E sigma→0 (E₀):  -46981.201144 eV
